# More states and competing phases in DFT: Ga2Sb5F21

DFT here is VASP in r²SCAN+rVV10.

S20, as DFT relaxed it:
P1; a 4.711, b 11.681, c 14.871, α 94.3, β 92.3, γ 90.8
Ga 0.950 0.446 0.260
Ga 0.926 0.271 0.393
Ga 0.967 0.438 0.757
Ga 0.928 0.264 0.891
Sb 0.603 0.988 0.466
Sb 0.090 0.019 0.222
Sb 0.863 0.687 0.435
Sb 0.338 0.717 0.190
Sb 0.477 0.330 0.083
Sb 0.601 0.976 0.961
Sb 0.116 0.007 0.719
Sb 0.720 0.651 0.948
Sb 0.368 0.708 0.681
Sb 0.482 0.325 0.583
F 0.716 0.819 0.019
F 0.564 0.761 0.363
F 0.264 0.879 0.136
F 0.932 0.961 0.393
F 0.165 0.238 0.492
F 0.715 0.317 0.287
F 0.158 0.396 0.362
F 0.342 0.109 0.155
F 0.055 0.780 0.269
F 0.661 0.156 0.416
F 0.844 0.040 0.063
F 0.427 0.977 0.293
F 0.704 0.474 0.162
F 0.216 0.564 0.249
F 0.742 0.549 0.335
F 0.283 0.462 0.046
F 0.150 0.343 0.180
F 0.717 0.369 0.966
F 0.560 0.627 0.499
F 0.127 0.168 0.316
F 0.026 0.667 0.107
F 0.772 0.838 0.520
F 0.596 0.749 0.854
F 0.315 0.879 0.630
F 0.941 0.951 0.896
F 0.167 0.241 0.994
F 0.724 0.310 0.786
F 0.166 0.390 0.861
F 0.362 0.104 0.656
F 0.084 0.780 0.755
F 0.668 0.150 0.920
F 0.857 0.057 0.562
F 0.455 0.972 0.792
F 0.717 0.465 0.659
F 0.222 0.558 0.740
F 0.748 0.538 0.830
F 0.261 0.452 0.552
F 0.165 0.330 0.684
F 0.710 0.373 0.467
F 0.114 0.681 0.929
F 0.129 0.157 0.819
F 0.055 0.668 0.595
Ga has 6 F at 1.87–1.95 Å; Sb has 4 or 5 F at 1.89–2.22 Å.

The relaxation of S20 on the coarser k-mesh, printed by the script:
step   energy/eV  volume/Å³  force/(eV/Å)  pressure/GPa  cycles
   1  -559.94388    832.583        0.7597         2.002      24
   2  -559.96772    816.263        0.7813         2.468      19
   3  -560.14497     813.69         0.131         0.004      14
   4  -560.15527    819.468        0.1345        -0.317      17
   5   -560.1703    816.156        0.0458        -0.025      14
   6   -560.1694    811.914        0.0563         0.119      16
   7  -560.17405    812.716        0.0423         0.021      15
   8  -560.17307    813.066        0.0572         0.228      12
   9  -560.17175    817.754        0.0583        -0.044      25
  10  -560.17564    815.264        0.0188         -0.01      12

VASP's OSZICAR for S20, on the final 5×2×2 k-mesh:
       N       E                     dE             d eps       ncg     rms          rms(c)
DAV:   1    -0.560346937934E+03   -0.56035E+03   -0.11578E+01 14445   0.348E+01    0.394E+00
DAV:   2    -0.560162655930E+03    0.18428E+00   -0.19399E+00 13740   0.173E+01    0.161E+00
DAV:   3    -0.560174741261E+03   -0.12085E-01   -0.46533E-01 14940   0.691E+00    0.138E+00
DAV:   4    -0.560183709442E+03   -0.89682E-02   -0.96101E-02 14970   0.181E+00    0.155E+00
DAV:   5    -0.560186484552E+03   -0.27751E-02   -0.28821E-02 15060   0.677E-01    0.208E+00
DAV:   6    -0.560187721212E+03   -0.12367E-02   -0.23010E-02 14760   0.147E+00    0.161E+00
DAV:   7    -0.560188286319E+03   -0.56511E-03   -0.12394E-02 14940   0.544E-01    0.139E+00
DAV:   8    -0.560188397239E+03   -0.11092E-03   -0.57683E-03 14010   0.367E-01    0.138E+00
DAV:   9    -0.560188498420E+03   -0.10118E-03   -0.31699E-03 13230   0.191E-01    0.137E+00
DAV:  10    -0.560188585986E+03   -0.87565E-04   -0.17972E-03 12420   0.133E-01    0.139E+00
DAV:  11    -0.560188434389E+03    0.15160E-03   -0.11966E-03 12255   0.116E-01    0.126E+00
DAV:  12    -0.560187412294E+03    0.10221E-02   -0.13376E-03 11040   0.225E-01    0.681E-01
DAV:  13    -0.560187096712E+03    0.31558E-03   -0.91668E-04 12060   0.128E-01    0.566E-01
DAV:  14    -0.560186687222E+03    0.40949E-03   -0.67238E-04 11235   0.828E-02    0.452E-01
DAV:  15    -0.560186369367E+03    0.31785E-03   -0.41979E-04 10380   0.854E-02    0.348E-01
DAV:  16    -0.560185610648E+03    0.75872E-03   -0.46558E-04  9090   0.115E-01    0.132E-01
DAV:  17    -0.560185396131E+03    0.21452E-03   -0.31458E-04  9720   0.763E-02    0.772E-02
DAV:  18    -0.560185349600E+03    0.46531E-04   -0.15508E-04  8340   0.622E-02    0.100E-01
DAV:  19    -0.560185366384E+03   -0.16784E-04   -0.74620E-05  7695   0.491E-02
   1 F= -.56018537E+03 E0= -.56018537E+03  d E =-.149125E-17

S21, as DFT relaxed it:
P1; a 4.647, b 9.046, c 10.412, α 97.6, β 98.7, γ 97.4
Ga 0.661 0.118 0.575
Ga 0.104 0.385 0.574
Sb 0.491 0.099 0.918
Sb 0.300 0.309 0.255
Sb 0.331 0.588 0.920
Sb 0.828 0.750 0.614
Sb 0.251 0.818 0.265
F 0.636 0.848 0.215
F 0.420 0.783 0.865
F 0.139 0.716 0.061
F 0.519 0.030 0.713
F 0.411 0.994 0.432
F 0.922 0.976 0.570
F 0.937 0.269 0.693
F 0.844 0.224 0.452
F 0.390 0.254 0.570
F 0.219 0.459 0.427
F 0.081 0.028 0.849
F 0.179 0.996 0.186
F 0.881 0.305 0.194
F 0.346 0.520 0.712
F 0.922 0.567 0.840
F 0.508 0.289 0.855
F 0.810 0.510 0.567
F 0.219 0.749 0.571
F 0.669 0.718 0.429
F 0.379 0.503 0.196
F 0.280 0.233 0.053
Ga has 6 F at 1.87–1.94 Å; Sb has 4 F at 1.92–2.21 Å.

The relaxation of S21 on the coarser k-mesh, printed by the script:
step   energy/eV  volume/Å³  force/(eV/Å)  pressure/GPa  cycles
   1  -279.82949    434.061        0.7405          1.95      18
   2  -279.84316    425.424        0.7579         2.281      15
   3  -279.92969    422.153        0.1303         0.001      17
   4  -279.93098    425.203        0.1048        -0.329      17
   5  -279.94004    424.444        0.0524         0.011      16
   6   -279.9399    422.956        0.1121         0.006      15
   7  -279.94304    422.803        0.0503         0.036      14
   8  -279.94321    423.999        0.0213        -0.049      14

VASP's OSZICAR for S21, on the final 5×3×3 k-mesh:
       N       E                     dE             d eps       ncg     rms          rms(c)
DAV:   1    -0.279983417005E+03   -0.27998E+03   -0.54725E+00 12512   0.289E+01    0.263E+00
DAV:   2    -0.279925830081E+03    0.57587E-01   -0.10035E+00 13872   0.142E+01    0.121E+00
DAV:   3    -0.279937739163E+03   -0.11909E-01   -0.24671E-01 14400   0.539E+00    0.103E+00
DAV:   4    -0.279941696837E+03   -0.39577E-02   -0.50084E-02 14000   0.218E+00    0.112E+00
DAV:   5    -0.279943247328E+03   -0.15505E-02   -0.15214E-02 14496   0.768E-01    0.158E+00
DAV:   6    -0.279943808140E+03   -0.56081E-03   -0.12752E-02 13920   0.116E+00    0.101E+00
DAV:   7    -0.279944016786E+03   -0.20865E-03   -0.60588E-03 14328   0.525E-01    0.942E-01
DAV:   8    -0.279944161208E+03   -0.14442E-03   -0.29141E-03 13104   0.256E-01    0.941E-01
DAV:   9    -0.279944183005E+03   -0.21797E-04   -0.16238E-03 13080   0.189E-01    0.890E-01
DAV:  10    -0.279943997130E+03    0.18588E-03   -0.11788E-03 12080   0.165E-01    0.680E-01
DAV:  11    -0.279943591915E+03    0.40521E-03   -0.96436E-04 11800   0.171E-01    0.384E-01
DAV:  12    -0.279943601146E+03   -0.92312E-05   -0.55007E-04 12328   0.110E-01    0.417E-01
DAV:  13    -0.279943433214E+03    0.16793E-03   -0.35549E-04 10400   0.701E-02    0.348E-01
DAV:  14    -0.279943367873E+03    0.65341E-04   -0.20789E-04  9104   0.712E-02    0.323E-01
DAV:  15    -0.279943173542E+03    0.19433E-03   -0.17509E-04  8488   0.657E-02    0.236E-01
DAV:  16    -0.279942927793E+03    0.24575E-03   -0.15304E-04  9472   0.671E-02    0.103E-01
DAV:  17    -0.279942854983E+03    0.72810E-04   -0.85551E-05  8152   0.520E-02    0.873E-02
DAV:  18    -0.279942800900E+03    0.54083E-04   -0.49310E-05  7280   0.482E-02    0.747E-02
DAV:  19    -0.279942714867E+03    0.86033E-04   -0.38543E-05  7200   0.441E-02    0.455E-02
DAV:  20    -0.279942646144E+03    0.68723E-04   -0.26785E-05  6912   0.446E-02    0.200E-02
DAV:  21    -0.279942633507E+03    0.12637E-04   -0.16067E-05  6832   0.378E-02    0.240E-02
DAV:  22    -0.279942622892E+03    0.10614E-04   -0.10499E-05  6808   0.380E-02    0.257E-02
DAV:  23    -0.279942614105E+03    0.87874E-05   -0.72094E-06  6760   0.318E-02    0.265E-02
DAV:  24    -0.279942638471E+03   -0.24366E-04   -0.36214E-06  6256   0.329E-02    0.436E-02
DAV:  25    -0.279942600368E+03    0.38103E-04   -0.37373E-06  6256   0.304E-02    0.197E-02
DAV:  26    -0.279942587987E+03    0.12381E-04   -0.33135E-06  6256   0.351E-02    0.138E-02
DAV:  27    -0.279942564882E+03    0.23105E-04   -0.32551E-06  6256   0.280E-02    0.807E-04
DAV:  28    -0.279942564675E+03    0.20688E-06   -0.30203E-06  6256   0.316E-02
   1 F= -.27994256E+03 E0= -.27994256E+03  d E =-.704462E-13

S22, as DFT relaxed it:
P1; a 4.662, b 8.076, c 22.828, α 88.6, β 89.9, γ 77.4
Ga 0.839 0.100 0.275
Ga 0.111 0.375 0.318
Ga 0.860 0.594 0.776
Ga 0.131 0.869 0.820
Sb 0.428 0.542 0.458
Sb 0.503 0.731 0.276
Sb 0.054 0.676 0.103
Sb 0.838 0.006 0.446
Sb 0.589 0.190 0.118
Sb 0.437 0.051 0.959
Sb 0.521 0.225 0.776
Sb 0.072 0.171 0.605
Sb 0.846 0.512 0.945
Sb 0.604 0.684 0.618
F 0.775 0.248 0.463
F 0.950 0.302 0.247
F 0.024 0.683 0.453
F 0.415 0.016 0.455
F 0.201 0.563 0.278
F 0.437 0.221 0.032
F 0.112 0.754 0.181
F 0.746 0.517 0.334
F 0.251 0.402 0.393
F 0.748 0.908 0.313
F 0.332 0.772 0.353
F 0.474 0.237 0.298
F 0.237 0.109 0.132
F 0.689 0.051 0.204
F 0.252 0.924 0.013
F 0.758 0.959 0.089
F 0.670 0.649 0.129
F 0.991 0.172 0.346
F 0.216 0.967 0.259
F 0.823 0.470 0.029
F 0.206 0.441 0.135
F 0.768 0.756 0.964
F 0.971 0.797 0.749
F 0.041 0.202 0.949
F 0.260 0.511 0.956
F 0.225 0.054 0.778
F 0.447 0.713 0.531
F 0.120 0.250 0.683
F 0.765 0.012 0.834
F 0.264 0.905 0.894
F 0.777 0.397 0.811
F 0.351 0.269 0.852
F 0.496 0.728 0.802
F 0.251 0.604 0.632
F 0.704 0.554 0.705
F 0.268 0.408 0.514
F 0.771 0.452 0.590
F 0.686 0.142 0.630
F 0.012 0.665 0.848
F 0.238 0.464 0.759
F 0.882 0.965 0.530
F 0.224 0.937 0.638
Ga has 6 F at 1.83–1.95 Å; Sb has 3 to 5 F at 1.90–2.25 Å.

The relaxation of S22 on the coarser k-mesh, printed by the script:
step   energy/eV  volume/Å³  force/(eV/Å)  pressure/GPa  cycles
   1    -559.679    850.589        0.7457         1.956      34
   2  -559.69573    833.685        0.7628         2.428      15
   3  -559.86159    834.206        0.1206         0.053      17
   4  -559.85438    846.725        0.1702        -0.813      17
   5  -559.88264    834.971        0.0504         0.139      15
   6   -559.8813    836.356        0.0537         0.045      14
   7  -559.88765    838.607        0.0362        -0.045      14

VASP's OSZICAR for S22, on the final 5×3×1 k-mesh:
       N       E                     dE             d eps       ncg     rms          rms(c)
DAV:   1    -0.560131905505E+03   -0.56013E+03   -0.11296E+01  9600   0.375E+01    0.445E+00
DAV:   2    -0.559854668858E+03    0.27724E+00   -0.25095E+00  9210   0.202E+01    0.161E+00
DAV:   3    -0.559869999525E+03   -0.15331E-01   -0.56286E-01  9960   0.722E+00    0.144E+00
DAV:   4    -0.559880894425E+03   -0.10895E-01   -0.11185E-01  9960   0.190E+00    0.161E+00
DAV:   5    -0.559883906289E+03   -0.30119E-02   -0.30808E-02 10020   0.789E-01    0.218E+00
DAV:   6    -0.559885794775E+03   -0.18885E-02   -0.29747E-02  9780   0.190E+00    0.171E+00
DAV:   7    -0.559887223850E+03   -0.14291E-02   -0.16097E-02  9765   0.760E-01    0.142E+00
DAV:   8    -0.559887252232E+03   -0.28382E-04   -0.65331E-03  9960   0.391E-01    0.142E+00
DAV:   9    -0.559887158585E+03    0.93647E-04   -0.33510E-03  8280   0.224E-01    0.137E+00
DAV:  10    -0.559887279727E+03   -0.12114E-03   -0.19555E-03  8835   0.144E-01    0.141E+00
DAV:  11    -0.559887563987E+03   -0.28426E-03   -0.85382E-04  7920   0.126E-01    0.177E+00
DAV:  12    -0.559885400719E+03    0.21633E-02   -0.27258E-03  8040   0.436E-01    0.612E-01
DAV:  13    -0.559885360994E+03    0.39725E-04   -0.11888E-03  8400   0.156E-01    0.601E-01
DAV:  14    -0.559885189125E+03    0.17187E-03   -0.50638E-04  7230   0.710E-02    0.606E-01
DAV:  15    -0.559885244499E+03   -0.55374E-04   -0.24278E-04  6990   0.821E-02    0.646E-01
DAV:  16    -0.559885028469E+03    0.21603E-03   -0.14393E-04  5970   0.520E-02    0.606E-01
DAV:  17    -0.559884054317E+03    0.97415E-03   -0.28481E-04  6525   0.139E-01    0.237E-01
DAV:  18    -0.559883741420E+03    0.31290E-03   -0.21825E-04  6615   0.110E-01    0.161E-01
DAV:  19    -0.559883674093E+03    0.67327E-04   -0.10386E-04  5820   0.720E-02    0.160E-01
DAV:  20    -0.559883628091E+03    0.46002E-04   -0.67061E-05  5370   0.522E-02    0.159E-01
DAV:  21    -0.559883651620E+03   -0.23529E-04   -0.34710E-05  5205   0.475E-02    0.181E-01
DAV:  22    -0.559883658914E+03   -0.72943E-05   -0.16631E-05  4725   0.368E-02
   1 F= -.55988366E+03 E0= -.55988366E+03  d E =-.107465E-10

S24, as DFT relaxed it:
P1; a 4.772, b 7.320, c 23.918, α 84.7, β 86.7, γ 89.8
Ga 0.935 0.572 0.274
Ga 0.986 0.815 0.365
Ga 0.105 0.572 0.778
Ga 0.113 0.830 0.865
Sb 0.815 0.968 0.009
Sb 0.395 0.492 0.473
Sb 0.539 0.909 0.165
Sb 0.028 0.404 0.137
Sb 0.488 0.212 0.332
Sb 0.874 0.970 0.513
Sb 0.310 0.479 0.989
Sb 0.831 0.980 0.671
Sb 0.361 0.492 0.633
Sb 0.639 0.218 0.835
F 0.585 0.051 0.083
F 0.313 0.573 0.102
F 0.100 0.294 0.058
F 0.488 0.813 0.010
F 0.236 0.005 0.378
F 0.741 0.626 0.344
F 0.174 0.756 0.295
F 0.598 0.136 0.479
F 0.338 0.248 0.159
F 0.775 0.848 0.431
F 0.114 0.315 0.459
F 0.973 0.617 0.009
F 0.681 0.387 0.261
F 0.161 0.538 0.210
F 0.711 0.745 0.234
F 0.348 0.106 0.270
F 0.122 0.381 0.319
F 0.780 0.996 0.322
F 0.813 0.759 0.125
F 0.215 0.639 0.401
F 0.846 0.067 0.178
F 0.754 0.099 0.586
F 0.760 0.444 0.638
F 0.392 0.365 0.554
F 0.577 0.796 0.538
F 0.357 0.019 0.878
F 0.882 0.638 0.843
F 0.336 0.758 0.801
F 0.581 0.160 0.975
F 0.296 0.235 0.658
F 0.860 0.894 0.923
F 0.082 0.331 0.947
F 0.097 0.628 0.510
F 0.853 0.387 0.766
F 0.365 0.511 0.722
F 0.918 0.741 0.728
F 0.482 0.130 0.771
F 0.282 0.394 0.829
F 0.919 0.998 0.815
F 0.474 0.861 0.669
F 0.305 0.663 0.914
F 0.990 0.815 0.619
Ga has 6 F at 1.86–1.94 Å; Sb has 4 or 5 F at 1.90–2.31 Å.

The relaxation of S24 on the coarser k-mesh, printed by the script:
step   energy/eV  volume/Å³  force/(eV/Å)  pressure/GPa  cycles
   1  -559.80603    847.343        0.7723          1.96      19
   2  -559.82099    831.942        0.7756         2.399      19
   3  -560.00992    833.754        0.1224        -0.178      21
   4   -560.0107    826.292        0.0993         0.071      13
   5  -560.02526      828.2        0.0628        -0.005      14
   6  -560.02478     827.17        0.0932         -0.03      15
   7  -560.03054    827.991        0.0415        -0.021      14
   8  -560.03091    828.511        0.0566        -0.077      13
   9  -560.03411    828.376        0.0523        -0.068      15
  10  -560.03509    827.668         0.035         0.134      12
  11  -560.03504    830.559        0.0275         0.014      15

VASP's OSZICAR for S24, on the final 5×3×1 k-mesh:
       N       E                     dE             d eps       ncg     rms          rms(c)
DAV:   1    -0.560319196331E+03   -0.56032E+03   -0.11797E+01  9630   0.372E+01    0.462E+00
DAV:   2    -0.560005344147E+03    0.31385E+00   -0.26484E+00  9135   0.209E+01    0.162E+00
DAV:   3    -0.560023609409E+03   -0.18265E-01   -0.58448E-01  9960   0.704E+00    0.144E+00
DAV:   4    -0.560032978804E+03   -0.93694E-02   -0.99705E-02 10065   0.178E+00    0.167E+00
DAV:   5    -0.560035383165E+03   -0.24044E-02   -0.27675E-02 10080   0.785E-01    0.230E+00
DAV:   6    -0.560036904580E+03   -0.15214E-02   -0.25497E-02  9735   0.168E+00    0.154E+00
DAV:   7    -0.560037582744E+03   -0.67816E-03   -0.16743E-02  9720   0.786E-01    0.109E+00
DAV:   8    -0.560037358708E+03    0.22404E-03   -0.81228E-03  9810   0.573E-01    0.101E+00
DAV:   9    -0.560037301946E+03    0.56762E-04   -0.40754E-03  8580   0.273E-01    0.943E-01
DAV:  10    -0.560037295278E+03    0.66681E-05   -0.24855E-03  9225   0.158E-01    0.902E-01
DAV:  11    -0.560036773010E+03    0.52227E-03   -0.17272E-03  8010   0.205E-01    0.674E-01
DAV:  12    -0.560036167068E+03    0.60594E-03   -0.13313E-03  8175   0.185E-01    0.437E-01
DAV:  13    -0.560035696523E+03    0.47055E-03   -0.96818E-04  8190   0.124E-01    0.272E-01
DAV:  14    -0.560035386569E+03    0.30995E-03   -0.63993E-04  7050   0.102E-01    0.178E-01
DAV:  15    -0.560035227066E+03    0.15950E-03   -0.40337E-04  6735   0.709E-02    0.149E-01
DAV:  16    -0.560035061798E+03    0.16527E-03   -0.23061E-04  5445   0.653E-02    0.109E-01
DAV:  17    -0.560034876048E+03    0.18575E-03   -0.15928E-04  5310   0.581E-02    0.625E-02
DAV:  18    -0.560034811339E+03    0.64709E-04   -0.96970E-05  5040   0.543E-02    0.578E-02
DAV:  19    -0.560034649320E+03    0.16202E-03   -0.75344E-05  5040   0.465E-02    0.140E-02
DAV:  20    -0.560034613642E+03    0.35678E-04   -0.43486E-05  4905   0.451E-02    0.137E-02
DAV:  21    -0.560034611170E+03    0.24720E-05   -0.25415E-05  4695   0.366E-02
   1 F= -.56003461E+03 E0= -.56003461E+03  d E =-.745388E-15

S25, as DFT relaxed it:
P1; a 4.763, b 7.382, c 11.943, α 93.9, β 97.7, γ 93.4
Ga 0.634 0.582 0.512
Ga 0.302 0.482 0.695
Sb 0.107 0.779 0.278
Sb 0.929 0.017 0.631
Sb 0.254 0.778 0.975
Sb 0.588 0.267 0.245
Sb 0.727 0.275 0.943
F 0.928 0.616 0.991
F 0.478 0.081 0.858
F 0.817 0.811 0.492
F 0.404 0.403 0.981
F 0.920 0.137 0.287
F 0.188 0.639 0.809
F 0.595 0.123 0.083
F 0.305 0.644 0.420
F 0.362 0.631 0.202
F 0.756 0.464 0.386
F 0.425 0.955 0.324
F 0.621 0.414 0.791
F 0.838 0.430 0.175
F 0.111 0.906 0.123
F 0.983 0.935 0.904
F 0.433 0.379 0.562
F 0.843 0.171 0.513
F 0.308 0.005 0.593
F 0.975 0.542 0.603
F 0.099 0.271 0.727
F 0.514 0.686 0.650
Ga has 6 F at 1.87–1.93 Å; Sb has 4 F at 1.89–2.21 Å.

The relaxation of S25 on the coarser k-mesh, printed by the script:
step   energy/eV  volume/Å³  force/(eV/Å)  pressure/GPa  cycles
   1  -279.87089    420.321        0.7571         1.945      23
   2  -279.87701    411.969        0.7738         2.532      15
   3  -279.96801    414.172        0.0915         0.025      15
   4  -279.95445    414.635        0.1458         -0.33      16
   5  -279.97556    414.145        0.0349        -0.028      16

VASP's OSZICAR for S25, on the final 5×3×2 k-mesh:
       N       E                     dE             d eps       ncg     rms          rms(c)
DAV:   1    -0.280029079115E+03   -0.28003E+03   -0.54768E+00  8984   0.297E+01    0.271E+00
DAV:   2    -0.279963055652E+03    0.66023E-01   -0.10301E+00  9560   0.150E+01    0.122E+00
DAV:   3    -0.279974573805E+03   -0.11518E-01   -0.25360E-01  9912   0.562E+00    0.104E+00
DAV:   4    -0.279978569033E+03   -0.39952E-02   -0.51823E-02  9864   0.219E+00    0.113E+00
DAV:   5    -0.279980255660E+03   -0.16866E-02   -0.15605E-02 10024   0.816E-01    0.158E+00
DAV:   6    -0.279980512146E+03   -0.25649E-03   -0.13226E-02  9600   0.138E+00    0.987E-01
DAV:   7    -0.279980737388E+03   -0.22524E-03   -0.64933E-03  9904   0.573E-01    0.917E-01
DAV:   8    -0.279980856622E+03   -0.11923E-03   -0.31121E-03  9000   0.302E-01    0.895E-01
DAV:   9    -0.279980810235E+03    0.46387E-04   -0.17001E-03  8696   0.220E-01    0.804E-01
DAV:  10    -0.279980528143E+03    0.28209E-03   -0.12693E-03  8496   0.218E-01    0.554E-01
DAV:  11    -0.279980243821E+03    0.28432E-03   -0.90827E-04  8456   0.169E-01    0.368E-01
DAV:  12    -0.279980131910E+03    0.11191E-03   -0.57507E-04  8720   0.122E-01    0.319E-01
DAV:  13    -0.279979928137E+03    0.20377E-03   -0.41122E-04  7448   0.925E-02    0.227E-01
DAV:  14    -0.279979853680E+03    0.74458E-04   -0.24964E-04  7024   0.772E-02    0.204E-01
DAV:  15    -0.279979806400E+03    0.47279E-04   -0.14167E-04  5880   0.582E-02    0.204E-01
DAV:  16    -0.279979858401E+03   -0.52001E-04   -0.70199E-05  5544   0.526E-02    0.258E-01
DAV:  17    -0.279979724515E+03    0.13389E-03   -0.62008E-05  4928   0.490E-02    0.198E-01
DAV:  18    -0.279979588561E+03    0.13595E-03   -0.43577E-05  4840   0.485E-02    0.125E-01
DAV:  19    -0.279979570396E+03    0.18165E-04   -0.23475E-05  4736   0.428E-02    0.126E-01
DAV:  20    -0.279979530855E+03    0.39541E-04   -0.17432E-05  4752   0.391E-02    0.112E-01
DAV:  21    -0.279979379838E+03    0.15102E-03   -0.24078E-05  4752   0.473E-02    0.384E-02
DAV:  22    -0.279979289357E+03    0.90481E-04   -0.18025E-05  4752   0.437E-02    0.773E-03
DAV:  23    -0.279979289048E+03    0.30867E-06   -0.10816E-05  4736   0.403E-02
   1 F= -.27997929E+03 E0= -.27997929E+03  d E =-.460992E-34

S27, as DFT relaxed it:
P1; a 4.843, b 8.164, c 11.330, α 72.1, β 80.1, γ 77.9
Ga 0.128 0.368 0.647
Ga 0.613 0.143 0.862
Sb 0.582 0.658 0.398
Sb 0.696 0.735 0.786
Sb 0.050 0.900 0.117
Sb 0.449 0.315 0.150
Sb 0.937 0.130 0.469
F 0.302 0.723 0.054
F 0.612 0.439 0.358
F 0.781 0.094 0.331
F 0.238 0.721 0.302
F 0.582 0.005 0.758
F 0.281 0.571 0.542
F 0.834 0.439 0.543
F 0.643 0.278 0.968
F 0.959 0.181 0.763
F 0.279 0.078 0.956
F 0.077 0.784 0.766
F 0.166 0.282 0.324
F 0.302 0.216 0.554
F 0.096 0.364 0.080
F 0.421 0.335 0.748
F 0.793 0.715 0.190
F 0.697 0.812 0.607
F 0.451 0.067 0.181
F 0.912 0.502 0.750
F 0.819 0.936 0.968
F 0.240 0.939 0.453
Ga has 6 F at 1.84–1.93 Å; Sb has 3 or 4 F at 1.92–2.32 Å.

The relaxation of S27 on the coarser k-mesh, printed by the script:
step   energy/eV  volume/Å³  force/(eV/Å)  pressure/GPa  cycles
   1  -279.86464    423.642        0.7451         1.951      24
   2   -279.8795    415.221        0.7475         2.411      13
   3  -279.96137    413.357        0.1615        -0.171      17
   4  -279.97126    418.179        0.1057        -0.394      17
   5  -279.98167    414.489         0.053         0.035      15
   6  -279.98092    411.317         0.065         0.267      13
   7  -279.98402    412.819        0.0274         0.193      18
   8  -279.98244    414.395        0.0548        -0.166      14
   9  -279.98454    414.084        0.0101         0.054      12

VASP's OSZICAR for S27, on the final 5×3×2 k-mesh:
       N       E                     dE             d eps       ncg     rms          rms(c)
DAV:   1    -0.280071575264E+03   -0.28007E+03   -0.53531E+00  9688   0.399E+01    0.334E+00
DAV:   2    -0.279959196831E+03    0.11238E+00   -0.12994E+00  9272   0.193E+01    0.140E+00
DAV:   3    -0.279979068008E+03   -0.19871E-01   -0.33642E-01 10008   0.642E+00    0.120E+00
DAV:   4    -0.279983312206E+03   -0.42442E-02   -0.53280E-02  9968   0.229E+00    0.123E+00
DAV:   5    -0.279984946801E+03   -0.16346E-02   -0.17992E-02 10224   0.877E-01    0.135E+00
DAV:   6    -0.279985474928E+03   -0.52813E-03   -0.86148E-03  9856   0.853E-01    0.158E+00
DAV:   7    -0.279980393772E+03    0.50812E-02   -0.37637E-02  9608   0.402E+00    0.521E+00
DAV:   8    -0.279979336269E+03    0.10575E-02   -0.14309E-01  9088   0.641E+00    0.299E+00
DAV:   9    -0.279983192049E+03   -0.38558E-02   -0.24688E-02  9464   0.203E+00    0.575E-01
DAV:  10    -0.279984303558E+03   -0.11115E-02   -0.74233E-03  9880   0.536E-01    0.211E-01
DAV:  11    -0.279983883294E+03    0.42026E-03   -0.31606E-03  8992   0.525E-01    0.456E-01
DAV:  12    -0.279984269356E+03   -0.38606E-03   -0.11220E-03  8776   0.204E-01    0.370E-01
DAV:  13    -0.279983206340E+03    0.10630E-02   -0.15504E-03  8512   0.562E-01    0.456E-01
DAV:  14    -0.279982645180E+03    0.56116E-03   -0.97207E-04  8992   0.214E-01    0.640E-01
DAV:  15    -0.279982967035E+03   -0.32185E-03   -0.30010E-04  8112   0.141E-01    0.469E-01
DAV:  16    -0.279983401499E+03   -0.43446E-03   -0.19194E-04  7432   0.212E-01    0.262E-01
DAV:  17    -0.279983766786E+03   -0.36529E-03   -0.19504E-04  7672   0.230E-01    0.111E-01
DAV:  18    -0.279983798077E+03   -0.31291E-04   -0.98210E-05  6520   0.111E-01    0.905E-02
DAV:  19    -0.279983842139E+03   -0.44062E-04   -0.32357E-05  5128   0.601E-02    0.691E-02
DAV:  20    -0.279983848217E+03   -0.60780E-05   -0.11778E-05  4792   0.481E-02
   1 F= -.27998385E+03 E0= -.27998385E+03  d E =-.312949E-33

S28, as DFT relaxed it:
P1; a 4.611, b 9.025, c 10.347, α 82.2, β 80.1, γ 82.7
Ga 0.357 0.084 0.438
Ga 0.909 0.350 0.442
Sb 0.634 0.054 0.086
Sb 0.469 0.289 0.762
Sb 0.783 0.541 0.091
Sb 0.209 0.716 0.395
Sb 0.581 0.790 0.742
F 0.164 0.817 0.809
F 0.797 0.733 0.156
F 0.617 0.694 0.939
F 0.618 0.001 0.297
F 0.501 0.964 0.580
F 0.089 0.944 0.438
F 0.160 0.230 0.321
F 0.079 0.194 0.563
F 0.614 0.224 0.447
F 0.689 0.433 0.590
F 0.233 0.000 0.149
F 0.611 0.974 0.817
F 0.359 0.202 0.961
F 0.770 0.477 0.302
F 0.359 0.549 0.152
F 0.649 0.251 0.140
F 0.202 0.477 0.441
F 0.783 0.716 0.441
F 0.231 0.692 0.582
F 0.345 0.482 0.827
F 0.848 0.288 0.822
Ga has 6 F at 1.87–1.94 Å; Sb has 4 F at 1.92–2.23 Å.

The relaxation of S28 on the coarser k-mesh, printed by the script:
step   energy/eV  volume/Å³  force/(eV/Å)  pressure/GPa  cycles
   1  -279.81346    432.337        0.7431          1.96      20
   2  -279.82706    423.732        0.7668         2.311      15
   3  -279.91945    418.176        0.2512         0.617      15
   4  -279.91355    426.394        0.1635        -0.616      20
   5  -279.93178    421.059        0.0411        -0.068      14
   6  -279.93122    418.347         0.092        -0.085      14
   7   -279.9339    417.867         0.032        -0.023      14

VASP's OSZICAR for S28, on the final 5×3×3 k-mesh:
       N       E                     dE             d eps       ncg     rms          rms(c)
DAV:   1    -0.279979584564E+03   -0.27998E+03   -0.55000E+00 12472   0.291E+01    0.266E+00
DAV:   2    -0.279916987883E+03    0.62597E-01   -0.99156E-01 13784   0.140E+01    0.123E+00
DAV:   3    -0.279928903419E+03   -0.11916E-01   -0.25003E-01 14504   0.539E+00    0.105E+00
DAV:   4    -0.279932610145E+03   -0.37067E-02   -0.47836E-02 13824   0.204E+00    0.115E+00
DAV:   5    -0.279934152948E+03   -0.15428E-02   -0.14819E-02 14496   0.718E-01    0.164E+00
DAV:   6    -0.279934567518E+03   -0.41457E-03   -0.13283E-02 14384   0.967E-01    0.976E-01
DAV:   7    -0.279934805869E+03   -0.23835E-03   -0.57616E-03 14536   0.470E-01    0.927E-01
DAV:   8    -0.279934886789E+03   -0.80920E-04   -0.27765E-03 12896   0.244E-01    0.888E-01
DAV:   9    -0.279934910952E+03   -0.24163E-04   -0.15252E-03 12256   0.149E-01    0.857E-01
DAV:  10    -0.279934686117E+03    0.22483E-03   -0.11462E-03 11960   0.150E-01    0.639E-01
DAV:  11    -0.279934262457E+03    0.42366E-03   -0.92231E-04 11752   0.154E-01    0.347E-01
DAV:  12    -0.279934242164E+03    0.20293E-04   -0.54003E-04 12264   0.117E-01    0.366E-01
DAV:  13    -0.279934072173E+03    0.16999E-03   -0.35810E-04 10784   0.681E-02    0.300E-01
DAV:  14    -0.279933915697E+03    0.15648E-03   -0.23871E-04  9320   0.766E-02    0.226E-01
DAV:  15    -0.279933755409E+03    0.16029E-03   -0.17146E-04  8448   0.589E-02    0.161E-01
DAV:  16    -0.279933621054E+03    0.13436E-03   -0.11544E-04  8080   0.623E-02    0.103E-01
DAV:  17    -0.279933521415E+03    0.99639E-04   -0.81330E-05  7832   0.501E-02    0.710E-02
DAV:  18    -0.279933452676E+03    0.68740E-04   -0.50295E-05  7432   0.532E-02    0.479E-02
DAV:  19    -0.279933354640E+03    0.98036E-04   -0.41330E-05  7240   0.433E-02    0.126E-02
DAV:  20    -0.279933345602E+03    0.90377E-05   -0.20620E-05  6832   0.490E-02    0.160E-02
DAV:  21    -0.279933340352E+03    0.52500E-05   -0.12606E-05  6808   0.330E-02
   1 F= -.27993334E+03 E0= -.27993334E+03  d E =-.169114E-28

S29, as DFT relaxed it:
P1; a 4.850, b 7.513, c 11.528, α 97.0, β 97.9, γ 92.5
Ga 0.036 0.433 0.521
Ga 0.489 0.599 0.704
Sb 0.142 0.152 0.266
Sb 0.697 0.024 0.602
Sb 0.723 0.315 0.957
Sb 0.599 0.642 0.265
Sb 0.163 0.812 0.971
F 0.089 0.444 0.980
F 0.405 0.998 0.931
F 0.885 0.197 0.482
F 0.497 0.700 0.039
F 0.839 0.509 0.167
F 0.702 0.528 0.832
F 0.935 0.135 0.043
F 0.289 0.374 0.416
F 0.393 0.035 0.374
F 0.828 0.515 0.385
F 0.886 0.832 0.273
F 0.232 0.685 0.806
F 0.438 0.294 0.211
F 0.290 0.949 0.154
F 0.825 0.177 0.815
F 0.242 0.657 0.571
F 0.699 0.815 0.482
F 0.089 0.001 0.645
F 0.744 0.495 0.605
F 0.676 0.825 0.720
F 0.266 0.377 0.660
Ga has 6 F at 1.83–1.93 Å; Sb has 3 or 4 F at 1.92–2.28 Å.

The relaxation of S29 on the coarser k-mesh, printed by the script:
step   energy/eV  volume/Å³  force/(eV/Å)  pressure/GPa  cycles
   1  -279.83795     421.29        0.8239         1.984      35
   2   -279.8457    412.917        0.8242         2.649      13
   3  -279.94172    416.286        0.1011        -0.016      17
   4   -279.9431    413.482        0.0537         -0.06      15
   5  -279.94739    412.133         0.037         0.048      15

VASP's OSZICAR for S29, on the final 5×3×2 k-mesh:
       N       E                     dE             d eps       ncg     rms          rms(c)
DAV:   1    -0.279993848741E+03   -0.27999E+03   -0.57649E+00  9320   0.365E+01    0.307E+00
DAV:   2    -0.279922953071E+03    0.70896E-01   -0.12627E+00  9176   0.172E+01    0.147E+00
DAV:   3    -0.279942993370E+03   -0.20040E-01   -0.29701E-01 10232   0.572E+00    0.132E+00
DAV:   4    -0.279947654851E+03   -0.46615E-02   -0.52333E-02  9696   0.202E+00    0.138E+00
DAV:   5    -0.279949373027E+03   -0.17182E-02   -0.15617E-02 10216   0.756E-01    0.176E+00
DAV:   6    -0.279948881333E+03    0.49169E-03   -0.17177E-02  9856   0.204E+00    0.899E-01
DAV:   7    -0.279949107059E+03   -0.22573E-03   -0.75667E-03 10008   0.755E-01    0.955E-01
DAV:   8    -0.279949205284E+03   -0.98225E-04   -0.31655E-03  9456   0.332E-01    0.950E-01
DAV:   9    -0.279949204728E+03    0.55620E-06   -0.15999E-03  9584   0.235E-01    0.911E-01
DAV:  10    -0.279948874794E+03    0.32993E-03   -0.11688E-03  8272   0.331E-01    0.614E-01
DAV:  11    -0.279948755513E+03    0.11928E-03   -0.79476E-04  8688   0.167E-01    0.549E-01
DAV:  12    -0.279948570566E+03    0.18495E-03   -0.53734E-04  8520   0.126E-01    0.451E-01
DAV:  13    -0.279948512915E+03    0.57651E-04   -0.32035E-04  8368   0.788E-02    0.431E-01
DAV:  14    -0.279948519221E+03   -0.63060E-05   -0.15908E-04  6904   0.662E-02    0.464E-01
DAV:  15    -0.279948531787E+03   -0.12566E-04   -0.79820E-05  6016   0.585E-02    0.499E-01
DAV:  16    -0.279948533697E+03   -0.19106E-05   -0.36472E-05  5032   0.445E-02
   1 F= -.27994853E+03 E0= -.27994853E+03  d E =-.177407E-27

S30, as DFT relaxed it:
P1; a 4.625, b 9.028, c 11.219, α 112.0, β 95.9, γ 98.1
Ga 0.126 0.153 0.543
Ga 0.579 0.423 0.547
Sb 0.960 0.179 0.884
Sb 0.777 0.252 0.229
Sb 0.844 0.675 0.897
Sb 0.304 0.799 0.588
Sb 0.713 0.754 0.238
F 0.106 0.777 0.193
F 0.434 0.668 0.833
F 0.617 0.607 0.032
F 0.972 0.119 0.682
F 0.873 0.981 0.404
F 0.387 0.013 0.544
F 0.397 0.342 0.661
F 0.313 0.223 0.422
F 0.855 0.287 0.537
F 0.695 0.456 0.402
F 0.942 0.946 0.821
F 0.647 0.913 0.164
F 0.772 0.115 0.032
F 0.830 0.598 0.687
F 0.876 0.448 0.846
F 0.539 0.139 0.821
F 0.285 0.546 0.544
F 0.697 0.787 0.544
F 0.145 0.709 0.404
F 0.870 0.428 0.172
F 0.359 0.235 0.168
Ga has 6 F at 1.87–1.96 Å; Sb has 4 F at 1.93–2.23 Å.

The relaxation of S30 on the coarser k-mesh, printed by the script:
step   energy/eV  volume/Å³  force/(eV/Å)  pressure/GPa  cycles
   1  -279.80748    438.195        0.7425          1.96      21
   2  -279.82651    429.483         0.765         2.307      21
   3  -279.91216    424.241        0.1441         -0.09      19
   4  -279.91181    425.983        0.1158        -0.272      16
   5  -279.92508     424.79        0.0762         0.108      16
   6  -279.92219      422.8        0.0818         0.112      15
   7   -279.9262    422.871        0.1155         0.038      14
   8  -279.92748    423.398        0.0785         0.009      14
   9  -279.92883    423.772        0.0174         0.102      15

VASP's OSZICAR for S30, on the final 5×3×3 k-mesh:
       N       E                     dE             d eps       ncg     rms          rms(c)
DAV:   1    -0.279983718020E+03   -0.27998E+03   -0.55444E+00 12696   0.298E+01    0.276E+00
DAV:   2    -0.279912016514E+03    0.71702E-01   -0.10090E+00 13952   0.145E+01    0.124E+00
DAV:   3    -0.279923862820E+03   -0.11846E-01   -0.25614E-01 14368   0.550E+00    0.105E+00
DAV:   4    -0.279927488465E+03   -0.36256E-02   -0.49869E-02 14112   0.217E+00    0.114E+00
DAV:   5    -0.279929089251E+03   -0.16008E-02   -0.15292E-02 14472   0.770E-01    0.160E+00
DAV:   6    -0.279929568742E+03   -0.47949E-03   -0.14514E-02 13808   0.123E+00    0.983E-01
DAV:   7    -0.279929806666E+03   -0.23792E-03   -0.57128E-03 14232   0.531E-01    0.943E-01
DAV:   8    -0.279929916149E+03   -0.10948E-03   -0.30309E-03 12880   0.278E-01    0.914E-01
DAV:   9    -0.279929955219E+03   -0.39070E-04   -0.15600E-03 12472   0.170E-01    0.899E-01
DAV:  10    -0.279929839786E+03    0.11543E-03   -0.10654E-03 12264   0.164E-01    0.751E-01
DAV:  11    -0.279929344638E+03    0.49515E-03   -0.99411E-04 11480   0.192E-01    0.372E-01
DAV:  12    -0.279929388913E+03   -0.44275E-04   -0.56317E-04 12304   0.125E-01    0.431E-01
DAV:  13    -0.279929292146E+03    0.96767E-04   -0.31451E-04 10000   0.680E-02    0.411E-01
DAV:  14    -0.279929182003E+03    0.11014E-03   -0.19878E-04  9120   0.801E-02    0.352E-01
DAV:  15    -0.279928895728E+03    0.28628E-03   -0.21262E-04  8984   0.632E-02    0.214E-01
DAV:  16    -0.279928726593E+03    0.16913E-03   -0.12765E-04  8344   0.683E-02    0.126E-01
DAV:  17    -0.279928632270E+03    0.94323E-04   -0.83428E-05  7680   0.519E-02    0.104E-01
DAV:  18    -0.279928575946E+03    0.56323E-04   -0.50546E-05  7480   0.566E-02    0.859E-02
DAV:  19    -0.279928468798E+03    0.10715E-03   -0.43561E-05  7072   0.491E-02    0.489E-02
DAV:  20    -0.279928448101E+03    0.20697E-04   -0.22510E-05  6880   0.509E-02    0.448E-02
DAV:  21    -0.279928450684E+03   -0.25825E-05   -0.12819E-05  6808   0.367E-02
   1 F= -.27992845E+03 E0= -.27992845E+03  d E =-.147903E-18

S407, as DFT relaxed it:
P1; a 8.696, b 9.294, c 11.169, α 66.5, β 87.7, γ 71.6
Ga 0.395 0.526 0.430
Ga 0.559 0.841 0.223
Ga 0.397 0.027 0.435
Ga 0.561 0.328 0.219
Sb 0.118 0.274 0.655
Sb 0.987 0.686 0.321
Sb 0.321 0.287 0.960
Sb 0.654 0.588 0.702
Sb 0.897 0.135 0.990
Sb 0.121 0.764 0.644
Sb 0.968 0.188 0.332
Sb 0.359 0.789 0.953
Sb 0.668 0.086 0.691
Sb 0.856 0.649 0.002
F 0.448 0.423 0.865
F 0.932 0.417 0.204
F 0.224 0.703 0.300
F 0.099 0.961 0.986
F 0.566 0.154 0.824
F 0.563 0.538 0.110
F 0.737 0.448 0.894
F 0.216 0.439 0.495
F 0.244 0.364 0.739
F 0.550 0.336 0.559
F 0.830 0.185 0.705
F 0.738 0.734 0.138
F 0.138 0.499 0.920
F 0.006 0.273 0.833
F 0.400 0.854 0.102
F 0.364 0.628 0.544
F 0.943 0.492 0.590
F 0.981 0.279 0.461
F 0.406 0.418 0.317
F 0.733 0.796 0.342
F 0.550 0.624 0.338
F 0.587 0.799 0.918
F 0.936 0.920 0.191
F 0.216 0.200 0.325
F 0.036 0.194 0.084
F 0.463 0.717 0.762
F 0.566 0.043 0.107
F 0.841 0.885 0.876
F 0.220 0.930 0.521
F 0.147 0.862 0.767
F 0.563 0.834 0.537
F 0.794 0.706 0.728
F 0.742 0.227 0.152
F 0.323 0.023 0.835
F 0.035 0.671 0.090
F 0.386 0.347 0.108
F 0.385 0.113 0.558
F 0.924 0.963 0.578
F 0.009 0.784 0.446
F 0.393 0.929 0.314
F 0.722 0.294 0.353
F 0.551 0.117 0.339
Ga has 6 F at 1.83–2.04 Å; Sb has 3 to 5 F at 1.91–2.37 Å.

The relaxation of S407 on the coarser k-mesh, printed by the script:
step   energy/eV  volume/Å³  force/(eV/Å)  pressure/GPa  cycles
   1  -559.65004     798.03        0.7808         2.068      30
   2  -559.66904    782.171        0.8067         2.678      17
   3  -559.88045    782.495        0.1402         0.126      19
   4  -559.87574    783.623        0.1298        -0.179      19
   5  -559.89657    781.371        0.0303         0.035      16

VASP's OSZICAR for S407, on the final 3×3×3 k-mesh:
       N       E                     dE             d eps       ncg     rms          rms(c)
DAV:   1    -0.560039779551E+03   -0.56004E+03   -0.11035E+01 16500   0.343E+01    0.373E+00
DAV:   2    -0.559875807324E+03    0.16397E+00   -0.17750E+00 15990   0.163E+01    0.157E+00
DAV:   3    -0.559886661015E+03   -0.10854E-01   -0.46594E-01 17430   0.686E+00    0.135E+00
DAV:   4    -0.559894283436E+03   -0.76224E-02   -0.89936E-02 17565   0.193E+00    0.150E+00
DAV:   5    -0.559896899850E+03   -0.26164E-02   -0.27411E-02 17625   0.640E-01    0.194E+00
DAV:   6    -0.559898151808E+03   -0.12520E-02   -0.17447E-02 17325   0.113E+00    0.178E+00
DAV:   7    -0.559899081857E+03   -0.93005E-03   -0.11125E-02 17640   0.543E-01    0.165E+00
DAV:   8    -0.559899276543E+03   -0.19469E-03   -0.49370E-03 17595   0.370E-01    0.167E+00
DAV:   9    -0.559899502050E+03   -0.22551E-03   -0.27051E-03 16110   0.169E-01    0.169E+00
DAV:  10    -0.559899637196E+03   -0.13515E-03   -0.14883E-03 13905   0.105E-01    0.173E+00
DAV:  11    -0.559899718769E+03   -0.81574E-04   -0.80003E-04 13275   0.898E-02    0.183E+00
DAV:  12    -0.559899595885E+03    0.12288E-03   -0.76272E-04 13215   0.116E-01    0.155E+00
DAV:  13    -0.559899505888E+03    0.89997E-04   -0.45439E-04 13170   0.958E-02    0.148E+00
DAV:  14    -0.559899232284E+03    0.27360E-03   -0.42076E-04 12225   0.923E-02    0.128E+00
DAV:  15    -0.559898883070E+03    0.34921E-03   -0.39231E-04 12765   0.100E-01    0.104E+00
DAV:  16    -0.559898570916E+03    0.31215E-03   -0.33808E-04 12495   0.732E-02    0.866E-01
DAV:  17    -0.559898398633E+03    0.17228E-03   -0.21758E-04 12045   0.674E-02    0.779E-01
DAV:  18    -0.559898378557E+03    0.20076E-04   -0.94159E-05  8985   0.531E-02    0.792E-01
DAV:  19    -0.559898398623E+03   -0.20065E-04   -0.51511E-05  8775   0.504E-02    0.818E-01
DAV:  20    -0.559898197845E+03    0.20078E-03   -0.53701E-05  8460   0.593E-02    0.721E-01
DAV:  21    -0.559897650800E+03    0.54705E-03   -0.17847E-04 10335   0.969E-02    0.463E-01
DAV:  22    -0.559897314988E+03    0.33581E-03   -0.12231E-04  9510   0.693E-02    0.319E-01
DAV:  23    -0.559897059424E+03    0.25556E-03   -0.93432E-05  8970   0.605E-02    0.229E-01
DAV:  24    -0.559897008055E+03    0.51368E-04   -0.52734E-05  8550   0.541E-02    0.217E-01
DAV:  25    -0.559896863705E+03    0.14435E-03   -0.52883E-05  8460   0.548E-02    0.175E-01
DAV:  26    -0.559896789115E+03    0.74589E-04   -0.33227E-05  8385   0.498E-02    0.149E-01
DAV:  27    -0.559896655221E+03    0.13389E-03   -0.39394E-05  8340   0.505E-02    0.109E-01
DAV:  28    -0.559896542959E+03    0.11226E-03   -0.51329E-05  8460   0.523E-02    0.699E-02
DAV:  29    -0.559896516455E+03    0.26504E-04   -0.21222E-05  8100   0.479E-02    0.646E-02
DAV:  30    -0.559896510944E+03    0.55111E-05   -0.14042E-05  7635   0.466E-02
   1 F= -.55989651E+03 E0= -.55989651E+03  d E =-.258383E-20
